# A shear to the peak of the stress for F2-1: Al2ZnW3O13

Its self-consistent runs, the preliminary ones and those for corrections included. Energies and band edges depend on the cutoff and k-points, and different programs and functionals share no zero. A gap that is reported also takes in k-points off these meshes
| Program | Functional | Cutoff (eV) | Cell | Å³/atom | k-points | Energy (eV) | Band edges on its mesh (eV) | Pressure (GPa) | Largest force (eV/Å) |
| --- | --- | --- | --- | --- | --- | --- | --- | --- | --- |
| Our DFT code | r2scan+rvv10 | 500 | Zn2Al4W6O26 | 11.394 | 14 | −85977.89150 | 6.9476 10.4104 | −0.003 | 0.0033 |
| Our DFT code | r2scan+rvv10 | 500 | Zn2Al4W6O26 | 11.394 | 51 | −85977.89151 | 6.9517 10.4099 | −0.003 | 0.0032 |
| Our DFT code | r2scan+rvv10 | 500 | Zn2Al4W6O26 | 11.394 | 26 | −85977.87621 | 6.9489 10.4062 | 0.132 | 0.0011 |
| Our DFT code | r2scan+rvv10 | 500 | Zn2Al4W6O26 | 11.508 | 26 | −85977.85026 | 6.8155 10.2540 | −1.174 | 0.0017 |
| Our DFT code | r2scan+rvv10 | 500 | Zn2Al4W6O26 | 11.508 | 26 | −85977.84731 | 6.8101 10.2578 | −1.320 | 0.0013 |
| Our DFT code | r2scan+rvv10 | 500 | Zn2Al4W6O26 | 11.508 | 26 | −85977.84403 | 6.8209 10.2487 | −1.440 | 0.0020 |
| Our DFT code | r2scan+rvv10 | 500 | Zn2Al4W6O26 | 11.394 | 26 | −85977.86701 | 6.9643 10.4143 | 0.185 | 0.0017 |
| Our DFT code | r2scan+rvv10 | 500 | Zn2Al4W6O26 | 11.394 | 26 | −85977.86681 | 6.9374 10.4123 | 0.194 | 0.0007 |
| Our DFT code | r2scan+rvv10 | 500 | Zn2Al4W6O26 | 11.405 | 26 | −85977.87650 | 6.9366 10.3921 | −0.003 | 0.0013 |
| Our DFT code | r2scan+rvv10 | 500 | Zn2Al4W6O26 | 11.437 | 26 | −85977.65388 | 6.8991 10.3445 | 0.031 | 0.0023 |
| Our DFT code | r2scan+rvv10 | 500 | Zn2Al4W6O26 | 11.437 | 26 | −85977.65398 | 6.8991 10.3426 | −0.003 | 0.0004 |
| Our DFT code | r2scan+rvv10 | 500 | Zn2Al4W6O26 | 11.481 | 26 | −85977.03934 | 6.8636 10.2784 | 0.256 | 0.0045 |
| Our DFT code | r2scan+rvv10 | 500 | Zn2Al4W6O26 | 11.496 | 26 | −85977.04929 | 6.8501 10.2508 | −0.017 | 0.0025 |
| Our DFT code | r2scan+rvv10 | 500 | Zn2Al4W6O26 | 11.555 | 26 | −85976.42783 | 6.8159 10.1472 | −1.584 | 0.0049 |
| Our DFT code | r2scan+rvv10 | 500 | Zn2Al4W6O26 | 11.431 | 26 | −85976.45266 | 6.9582 10.3166 | −0.087 | 0.0058 |
| Our DFT code | r2scan+rvv10 | 500 | Zn2Al4W6O26 | 11.422 | 26 | −85976.45116 | 6.9707 10.3308 | 0.003 | 0.0066 |
| Our DFT code | r2scan+rvv10 | 500 | Zn2Al4W6O26 | 11.467 | 26 | −85977.37428 | 6.8768 10.2972 | 0.007 | 0.0092 |
| Our DFT code | r2scan+rvv10 | 500 | Zn2Al4W6O26 | 11.469 | 26 | −85977.37488 | 6.8743 10.2933 | −0.001 | 0.0043 |
| Our DFT code | r2scan+rvv10 | 500 | Zn2Al4W6O26 | 11.459 | 26 | −85976.64694 | 6.8924 10.3043 | 0.538 | 0.0090 |
| Our DFT code | r2scan+rvv10 | 500 | Zn2Al4W6O26 | 11.499 | 26 | −85976.65348 | 6.8443 10.2495 | 0.022 | 0.0025 |
| Our DFT code | r2scan+rvv10 | 500 | Zn2Al4W6O26 | 11.497 | 26 | −85976.85979 | 6.8488 10.2499 | 0.019 | 0.0055 |
| Our DFT code | r2scan+rvv10 | 500 | Zn2Al4W6O26 | 11.500 | 26 | −85976.43311 | 6.8362 10.2459 | −0.017 | 0.0067 |
| Our DFT code | r2scan+rvv10 | 500 | Zn2Al4W6O26 | 11.498 | 26 | −85976.43230 | 6.8374 10.2480 | −0.001 | 0.0041 |
